# A search for the first reaction for F3-1: Na4MnSiPt2Pb4CSeF36

Its self-consistent runs, the preliminary ones and those for corrections included. Energies and band edges depend on the cutoff and k-points, and different programs and functionals share no zero
| Program | Functional | Cutoff (eV) | Cell | Å³/atom | k-points | Energy (eV) | Pressure (GPa) | Largest force (eV/Å) |
| --- | --- | --- | --- | --- | --- | --- | --- | --- |
| VASP | r2scan+rvv10 (spin) | 500 | C2F8 | 15.412 | 13 | −62.23795 |  | 0.0774 |
| VASP | r2scan+rvv10 | 600 | C2F8 | 11.809 | 9 | −62.41822 | −0.097 | 0.0255 |
| VASP | r2scan+rvv10 | 600 | C2F8 | 11.789 | 12 | −62.41856 | 0.085 | 0.0128 |
| VASP | r2scan+rvv10 | 600 | C2F8 | 11.789 | 57 | −62.41869 | −0.056 | 0.0126 |
| VASP | r2scan+rvv10 (spin) | 500 | Pb4F8 | 16.100 | 12 | −275.77993 |  | 0.0422 |
| VASP | r2scan+rvv10 | 600 | Pb4F8 | 15.566 | 9 | −275.79955 | 0.082 | 0.0083 |
| VASP | r2scan+rvv10 | 600 | Pb4F8 | 15.566 | 28 | −275.79921 | 0.017 | 0.0084 |
| VASP | r2scan+rvv10 (spin) | 500 | F12Mn2Na4 | 12.813 | 9 | −132.09667 |  | 0.0546 |
| VASP | r2scan+rvv10 (spin) | 600 | F12Mn2Na4 | 12.633 | 6 | −132.11144 | 0.012 | 0.0038 |
| VASP | r2scan+rvv10 | 500 | F12Mn2Na4 | 12.633 | 6 | −125.92114 |  | 0.1809 |
| VASP | r2scan+rvv10 (spin) | 500 | F12Mn2Na4 | 12.633 | 6 | −132.09822 |  | 0.0323 |
| VASP | r2scan+rvv10 (spin) | 500 | F12Mn2Na4 | 12.633 | 6 | −132.09770 |  | 0.0301 |
| VASP | r2scan+rvv10 (spin) | 500 | F24Mn4Na8 | 12.633 | 9 | −264.18797 |  | 0.0324 |
| VASP | r2scan+rvv10 (spin) | 500 | F12Mn2Na4 | 12.633 | 9 | −132.09672 |  | 0.0326 |
| VASP | r2scan+rvv10 (spin) | 600 | F12Mn2Na4 | 12.633 | 18 | −132.11116 | 0.102 | 0.0036 |
| VASP | r2scan+rvv10 (spin) | 500 | Pt1Pb1F6 | 13.181 | 12 | −139.65798 |  | 0.0287 |
| VASP | r2scan+rvv10 | 600 | Pt1Pb1F6 | 12.814 | 12 | −139.67131 | 0.007 | 0.0065 |
| VASP | r2scan+rvv10 | 600 | Pt1Pb1F6 | 12.814 | 46 | −139.67311 | −0.004 | 0.0064 |
| VASP | r2scan+rvv10 (spin) | 500 | Se4Pb4F24 | 14.896 | 7 | −414.54296 |  | 0.2742 |
| VASP | r2scan+rvv10 | 600 | Se4Pb4F24 | 14.107 | 5 | −414.62531 | 0.047 | 0.0155 |
| VASP | r2scan+rvv10 | 600 | Se4Pb4F24 | 14.107 | 20 | −414.62282 | −0.005 | 0.0150 |
| VASP | r2scan+rvv10 (spin) | 500 | Pb1Mn1F6 | 12.716 | 12 | −110.29624 |  | 0.0325 |
| VASP | r2scan+rvv10 (spin) | 600 | Pb1Mn1F6 | 12.463 | 12 | −110.31733 | −0.087 | 0.0268 |
| VASP | r2scan+rvv10 | 500 | Pb1Mn1F6 | 12.463 | 12 | −107.39823 |  | 0.0822 |
| VASP | r2scan+rvv10 (spin) | 500 | Pb1Mn1F6 | 12.463 | 12 | −110.30834 |  | 0.0230 |
| VASP | r2scan+rvv10 (spin) | 500 | Pb2Mn2F12 | 12.463 | 6 | −220.62034 |  | 0.0262 |
| VASP | r2scan+rvv10 (spin) | 500 | Pb2Mn2F12 | 12.463 | 14 | −220.61624 |  | 0.0215 |
| VASP | r2scan+rvv10 (spin) | 500 | Pb1Mn1F6 | 12.463 | 13 | −110.30546 |  | 0.0224 |
| VASP | r2scan+rvv10 (spin) | 600 | Pb1Mn1F6 | 12.463 | 38 | −110.31721 | −0.010 | 0.0267 |
| VASP | r2scan+rvv10 (spin) | 500 | Na6Pt3F18 | 14.117 | 6 | −286.09240 |  | 0.0504 |
| VASP | r2scan+rvv10 | 600 | Na6Pt3F18 | 13.855 | 3 | −286.05420 | −0.038 | 0.0093 |
| VASP | r2scan+rvv10 | 600 | Na6Pt3F18 | 13.855 | 14 | −286.05767 | −0.304 | 0.0066 |
| VASP | r2scan+rvv10 (spin) | 500 | Si1Pb1F6 | 12.097 | 12 | −106.62931 |  | 0.0433 |
| VASP | r2scan+rvv10 | 600 | Si1Pb1F6 | 11.846 | 12 | −106.63113 | 0.112 | 0.0025 |
| VASP | r2scan+rvv10 | 600 | Si1Pb1F6 | 11.846 | 38 | −106.63112 | 0.053 | 0.0035 |
| VASP | r2scan+rvv10 | 600 | F1H1 | 975.000 | 1 | −9.02222 | 0.001 | 0.0002 |
| VASP | r2scan+rvv10 (spin) | 500 | F2H2 | 8.729 | 34 | −19.13009 |  | 0.0816 |
| VASP | r2scan+rvv10 | 600 | F2H2 | 8.233 | 24 | −19.13858 | 0.002 | 0.0064 |
| VASP | r2scan+rvv10 | 600 | F2H2 | 8.233 | 111 | −19.13857 | −0.187 | 0.0071 |
| VASP | r2scan+rvv10 (spin) | 500 | H2F2 | 8.639 | 32 | −18.93168 |  | 0.0979 |
| VASP | r2scan+rvv10 | 600 | H2F2 | 8.306 | 26 | −18.95907 | −0.050 | 0.0143 |
| VASP | r2scan+rvv10 | 600 | H2F2 | 8.297 | 26 | −18.95912 | −0.020 | 0.0029 |
| VASP | r2scan+rvv10 | 600 | H2F2 | 8.297 | 117 | −18.95915 | −0.187 | 0.0029 |
| VASP | r2scan+rvv10 (spin) | 500 | H2F2 | 9.054 | 32 | −18.94244 |  | 0.0655 |
| VASP | r2scan+rvv10 | 600 | H2F2 | 8.271 | 26 | −18.95909 | 0.004 | 0.0004 |
| VASP | r2scan+rvv10 | 600 | H2F2 | 8.287 | 26 | −18.95884 | −0.005 | 0.0007 |
| VASP | r2scan+rvv10 | 600 | H2F2 | 8.287 | 117 | −18.95887 | −0.186 | 0.0006 |
| VASP | r2scan+rvv10 (spin) | 500 | Se4F16 | 16.294 | 8 | −138.18977 |  | 0.1447 |
| VASP | r2scan+rvv10 | 600 | Se4F16 | 14.535 | 6 | −138.24220 | 0.032 | 0.0110 |
| VASP | r2scan+rvv10 | 600 | Se4F16 | 14.634 | 6 | −138.24771 | −0.061 | 0.0101 |
| VASP | r2scan+rvv10 | 600 | Se4F16 | 14.634 | 24 | −138.24702 | −0.115 | 0.0100 |
| VASP | r2scan+rvv10 (spin) | 500 | Na2H6F8 | 9.233 | 10 | −82.63295 |  | 0.1183 |
| VASP | r2scan+rvv10 | 600 | Na2H6F8 | 9.134 | 6 | −82.64692 | 0.034 | 0.0019 |
| VASP | r2scan+rvv10 | 600 | Na2H6F8 | 9.134 | 26 | −82.64249 | −0.146 | 0.0017 |
| VASP | r2scan+rvv10 (spin) | 500 | F6H2Pb2 | 12.619 | 14 | −157.37152 |  | 0.1783 |
| VASP | r2scan+rvv10 | 600 | F6H2Pb2 | 12.227 | 11 | −157.38950 | −0.054 | 0.0213 |
| VASP | r2scan+rvv10 | 600 | F6H2Pb2 | 12.227 | 53 | −157.38950 | −0.075 | 0.0214 |
| VASP | r2scan+rvv10 (spin) | 500 | Na4Se4F20 | 14.483 | 8 | −187.91937 |  | 0.3881 |
| VASP | r2scan+rvv10 | 600 | Na4Se4F20 | 14.000 | 6 | −187.93230 | 0.013 | 0.0110 |
| VASP | r2scan+rvv10 | 600 | Na4Se4F20 | 14.000 | 20 | −187.93483 | 0.003 | 0.0100 |
| VASP | r2scan+rvv10 (spin) | 500 | Na2Mn1H2F8 | 10.603 | 14 | −85.39073 |  | 0.2364 |
| VASP | r2scan+rvv10 (spin) | 600 | Na2Mn1H2F8 | 10.415 | 10 | −85.42181 | −0.000 | 0.0022 |
| VASP | r2scan+rvv10 | 500 | Na2Mn1H2F8 | 10.415 | 14 | −82.35204 |  | 0.2631 |
| VASP | r2scan+rvv10 (spin) | 500 | Na2Mn1H2F8 | 10.415 | 14 | −85.41112 |  | 0.0798 |
| VASP | r2scan+rvv10 (spin) | 500 | Na4Mn2H4F16 | 10.415 | 8 | −170.80427 |  | 0.0714 |
| VASP | r2scan+rvv10 (spin) | 600 | Na2Mn1H2F8 | 10.415 | 52 | −85.42199 | 0.023 | 0.0025 |
| VASP | r2scan+rvv10 (spin) | 500 | Na2Pt1H2F8 | 11.427 | 14 | −114.68103 |  | 0.1438 |
| VASP | r2scan+rvv10 | 600 | Na2Pt1H2F8 | 11.006 | 10 | −114.69841 | 0.098 | 0.0237 |
| VASP | r2scan+rvv10 | 600 | Na2Pt1H2F8 | 11.006 | 46 | −114.69972 | 0.093 | 0.0241 |
